# The study of a defect in HSE06 for F1-1: KRbV3AgO9

Its self-consistent runs, the preliminary ones and those for corrections included. Energies and band edges depend on the cutoff and k-points, and different programs and functionals share no zero. A gap that is reported also takes in k-points off these meshes
| Program | Functional | Cutoff (eV) | Cell | Å³/atom | k-points | Energy (eV) | Band edges on its mesh (eV) | Pressure (GPa) | Largest force (eV/Å) |
| --- | --- | --- | --- | --- | --- | --- | --- | --- | --- |
| Our DFT code | r2scan+rvv10 | 500 | Rb4K4Ag4V12O36 | 15.633 | 6 | −105180.61372 | 5.2575 7.4076 | −0.054 | 0.0848 |
| Our DFT code | r2scan+rvv10 | 500 | Rb4K4Ag4V12O36 | 15.626 | 6 | −105180.61521 | 5.2517 7.4112 | −0.005 | 0.0039 |
| Our DFT code | r2scan+rvv10 | 500 | Rb4K4Ag4V12O36 | 15.626 | 17 | −105180.61514 | 5.2568 7.4112 | −0.005 | 0.0039 |
| Our DFT code | r2scan (the frozen core as stored) | 500 | Rb4K4Ag4V12O36 | 15.626 | 6 | −105216.85592 | 5.2610 7.4266 | 0.925 | 0.0625 |
| Our DFT code | r2scan (the frozen core as stored) | 500 | Rb4K4Ag4V12O36 | 15.626 | 17 | −105216.85585 | 5.2662 7.4266 | 0.925 | 0.0625 |
| Our DFT code | r2scan (the frozen core as stored) | 500 | Rb4K4Ag4V12O36 | 15.626 | 17 | −105216.85585 | 5.2662 7.4266 |  |  |
| Our DFT code | hse06 (the frozen core as stored) | 500 | Rb4K4Ag4V12O36 | 15.626 | 4 | −104999.70957 | 4.5416 7.8998 |  |  |
| Our DFT code | r2scan (the frozen core as stored) | 500 | Rb4K4Ag4V12O36 | 15.626 | 10 | −105216.85579 | 5.2646 7.4266 | 0.925 | 0.0625 |
| VASP | r2scan | 420 | Rb4K4Ag4V12O36 | 15.626 | 10 | −685.85038 |  | 1.157 | 0.6519 |
| VASP | r2scan+rvv10 | 420 | Rb4K4Ag4V12O36 | 15.626 | 10 | −671.27288 |  | 0.235 | 0.7070 |
| Our DFT code | r2scan | 500 | Rb4K4Ag4V12O36 | 15.626 | 6 | −105216.84298 | 5.2636 7.4302 | 0.957 | 0.0567 |
| Our DFT code | r2scan | 500 | Rb4K4Ag4V12O36 | 15.626 | 17 | −105216.84290 | 5.2687 7.4302 | 0.957 | 0.0567 |
| Our DFT code | r2scan | 500 | Rb4K4Ag4V12O36 | 15.626 | 6 | −105216.84298 | 5.2636 7.4302 |  |  |
| Our DFT code | r2scan | 500 | Rb4K4Ag4V12O36 | 15.626 | 8 | −105216.84288 | 5.2664 7.4302 |  |  |

Its other runs
| Program | Run | Functional | Cutoff or basis | Atoms | k-mesh | Charge | Energy (eV) | Levels round the gap (eV) |
| --- | --- | --- | --- | --- | --- | --- | --- | --- |
| VASP | supercell | pbesol | 300 eV | 60 | one point |  | −448.90040 | 0.274 0.281 2.007 2.076 |
| VASP | supercell | pbesol | 300 eV | 60 | one point | -1 | −439.41688 | 0.269 0.658 2.027 2.080 |
| VASP | supercell | pbesol | 300 eV | 60 | one point | -1 | −439.47890 | 0.410 0.572 2.029 2.084 |
| VASP | supercell | pbesol | 300 eV | 60 | one point | -1 | −439.52380 | 0.562 0.703 2.044 2.125 |
| VASP | supercell | pbesol | 300 eV | 60 | one point | +1 | −440.40098 | 0.078 0.194 0.247 1.990 |
| VASP | supercell | pbesol | 300 eV | 60 | one point | +1 | −440.39773 | 0.071 0.186 0.238 1.987 |
| VASP | supercell | pbesol | 300 eV | 60 | one point | +1 | −440.40653 | 0.091 0.124 0.264 1.991 |
| VASP | supercell | pbesol | 300 eV | 60 | one point |  | −440.14574 | 0.279 0.293 2.023 2.082; 0.272 0.320 0.538 2.032 |
| VASP | supercell | pbesol | 300 eV | 60 | one point |  | −440.14485 | 0.268 0.296 2.022 2.078; 0.262 0.312 0.556 2.031 |
| VASP | supercell | pbesol | 300 eV | 60 | one point |  | −440.14351 | 0.270 0.288 2.019 2.082; 0.266 0.316 0.529 2.028 |
| VASP | supercell | r2scan+rvv10 | 420 eV | 60 | one point |  | −671.38792 | −0.150 −0.143 1.887 1.942 |
| VASP | supercell | r2scan+rvv10 | 420 eV | 60 | one point | -1 | −666.79135 | 0.182 0.345 1.902 1.971 |
| VASP | supercell | r2scan+rvv10 | 420 eV | 60 | one point | +1 | −666.84044 | −0.356 −0.252 −0.186 1.855 |
| VASP | supercell | r2scan+rvv10 | 420 eV | 60 | one point |  | −667.08392 | −0.155 −0.138 1.891 1.940; −0.136 −0.061 0.251 1.900 |
| VASP | supercell distorted for a carrier | pbesol | 300 eV | 60 | one point | -1 | −439.38503 | 0.698 0.993 2.056 2.143 |
| VASP | supercell distorted for a carrier | pbesol | 300 eV | 60 | one point | -1 | −439.30428 | 0.612 1.106 2.056 2.122 |
| VASP | supercell distorted for a carrier | pbesol | 300 eV | 60 | one point | -1 | −439.31875 | 0.563 1.098 2.058 2.118 |
| VASP | supercell distorted for a carrier | pbesol | 300 eV | 60 | one point | -1 | −439.33706 | 0.580 1.080 2.054 2.119 |
| VASP | supercell distorted for a carrier | r2scan+rvv10 | 420 eV | 60 | one point | -1 | −666.56859 | 0.191 0.799 1.901 1.958 |
| VASP | supercell distorted for a carrier | r2scan+rvv10 | 420 eV | 60 | one point | -1 | −666.64132 | 0.335 0.659 1.912 1.989 |
| VASP | supercell | pbesol | 300 eV | 60 | one point | -1 | −439.52553 | 0.554 0.706 2.044 2.129 |
| VASP | supercell | pbesol | 300 eV | 60 | one point | -1 | −439.52400 | 0.556 0.718 2.045 2.128 |
| VASP | supercell | pbesol | 300 eV | 60 | one point |  | −448.89517 | 0.273 0.288 2.003 2.076 |
| VASP | supercell | hse06 | 420 eV | 60 | one point |  | −521.36042 | −0.844 −0.768 2.347 2.397; −0.736 −0.351 0.315 2.354 |
| VASP | supercell | hse06 | 420 eV | 60 | one point | -1 | −521.43896 | −0.467 −0.280 2.337 2.410 |
| VASP | supercell | hse06 | 420 eV | 60 | one point |  | −531.64773 | −0.850 −0.842 2.341 2.402 |
| VASP | supercell | hse06 | 420 eV | 60 | one point |  | −521.47975 | −0.825 −0.688 2.329 2.423; −0.823 −0.549 0.378 2.345 |
